# Thermal conductivity of the lattice: Li20Zr2Ti, polymorph F3

Li20Zr2Ti is treated as an alloy, with no charges.

Thermal conductivity of the lattice of polymorph F3, from three-phonon and isotope scattering in the learned potential (phono3py, relaxation times, with the terms between branches)
Polymorph F3's values are those of ordering F3-1 (P1, 46 atoms) alone. It stands for 97% of the weight at 300 K, which is its own and that of any other orderings that weren't calculated and are assigned to it. It is periodic, so disorder among the sites isn't included.
| T (K) | Mean over directions (W/(m K)) | Share from coherence between branches |
| --- | --- | --- |
| 100 | 4.24 | 17% |
| 200 | 2.98 | 38% |
| 300 | 2.44 | 49% |
| 600 | 1.68 | 62% |
| 900 | 1.34 | 68% |

At 300 K, in W/(m K)
| Mean | Error bar | Along a | Along b | Along c | Mean with 30 nm grains |
| --- | --- | --- | --- | --- | --- |
| 2.44 | ±0.11 | 3.38 | 2.58 | 1.41 | 2.32 |

Sources of the error bar of F3, added in quadrature
| Source | Arithmetic | Change (W/(m K)) |
| --- | --- | --- |
| Mesh, carried on to an endless one | (2.439 − 2.391)/(∛(150/45) − 1) | 0.097 |
| Range of the constants | 2.338 − 2.391 | −0.053 |

Diffusivity κ/C and effusivity √(κC) of F3, from the mean conductivity and the harmonic heat capacity
| T (K) | κ (W/(m K)) | C (MJ/(m³ K)) | Diffusivity (mm²/s) | Effusivity (W √s/(m² K)) |
| --- | --- | --- | --- | --- |
| 100 | 4.24 | 1.01 | 4.20 | 2070 |
| 300 | 2.44 | 1.85 | 1.32 | 2120 |
| 600 | 1.68 | 1.98 | 0.849 | 1830 |

The modes of F3 at 300 K, with medians weighted by the heat carried as particles
| Median frequency (THz) | Speed (km/s) | Lifetime (ps) | Mean free path (nm) |
| --- | --- | --- | --- |
| 4.2 | 2.28 | 0.74 | 1.9 |

Anharmonicity of F3
| T (K) | Width ÷ frequency, capped at 100%, mean by heat capacity | Heat capacity in overdamped modes | Anharmonic share of the rms force |
| --- | --- | --- | --- |
| 100 | 1.4% | 0.0% | 20% |
| 300 | 4.7% | 0.0% | 28% |
| 600 | 9.6% | 0.0% | 40% |

Limits and warnings
The bar is the mean's alone, and covers the mesh and the range of the third-order constants, but those constants weren't tested against DFT for F3. It doesn't cover the harmonic supercell's size, four-phonon scattering, the shift of frequencies with temperature or defects, which may matter more.
The formula for the coherence counts beating within one layer, chain or molecular unit as flow, even where no force joins that unit to the next. So it can overstate the conductivity across weak bonds, and with it the mean, which the bar doesn't cover.
This is the lattice's part alone. If it is a metal, as in the DFT that relaxed it, the electrons carry heat too and scatter the phonons, and both are left out.
For these phonons DFT's structure of F3 was relaxed afresh in the learned potential, which changed it by −1.8% in volume and up to 0.78 Å in an atom's place. The phonons are those of the result, which can differ from the search's structure too.
In F3 40% of the rms force at 600 K isn't harmonic, so its values at that temperature and above are rough.
The values are for a perfect crystal, and assume that the phase survives at each temperature.

Wall time and hardware
The test of anharmonicity, the third-order constants and phono3py's three runs, in the learned potential, for F3 (46 atoms in the cell): 4,605 s on one H100 and 20 CPU cores, both shared with up to five other calculations.




Further known sources of error: the mesh of k-points or wave vectors.